# Powder patterns and thermal motion: RbVPo3, polymorph S8

DFT here is VASP in r²SCAN+rVV10.

The nominal charges in RbVPo3 are Rb +1, V +5 and Po -2.

Conventional cell of polymorph S8 in DFT, without thermal expansion
| Space group | a (Å) | b | c | α (°) | β | γ |
| --- | --- | --- | --- | --- | --- | --- |
| P1 | 7.912 | 13.726 | 17.196 | 104.9 | 90.1 | 90.1 |

Its highest X-ray peaks from 2θ = 3.1° to 70°, simulated for a wavelength of 1.5406 Å and lines 0.12° wide, each given by the reflection that adds the most at its top, and how far PET-MAD's own cell would shift that
| h k l | d (Å) | 2θ (°) | Peak's height (highest = 100) | Shift in 2θ (°) |
| --- | --- | --- | --- | --- |
| 0 4 −2 | 3.395 | 26.23 | 53 | −0.11 |
| 0 0 5 | 3.324 | 26.80 | 100 | −0.31 |
| 2 −2 3 | 3.083 | 28.94 | 76 | −0.05 |
| −2 2 2 | 3.014 | 29.62 | 69 | −0.26 |
| 0 4 −4 | 2.994 | 29.82 | 46 | −0.19 |
| 2 −2 4 | 2.818 | 31.73 | 41 | −0.07 |

Mean square displacements in S8 at 300 K, in PET-MAD (Å²)
| V | Rb | Po |
| --- | --- | --- |
| 0.0279 | 0.0419 | 0.0296 |

Limits and warnings
Texture, absorption, anomalous scattering and diffuse scattering are left out.
No thermal expansion could be calculated for S8, so its cell is the static one, and a warm sample's lines would shift.
In S8 48% of the rms force at 600 K isn't harmonic, so its values at that temperature and above are rough.
For V in S8 40% of the rms force isn't harmonic at 300 K, so that element's motion is rough from there.
No separate long-range electric term is added to the phonons, so the splitting of longitudinal from transverse optical modes is missing at Γ and rough near it.
No neutron scattering length is tabulated for Po in pymatgen, so there is no neutron pattern.

Potential
The potential here is PET-MAD (pet-mad-s v1.6.0), an open one that learned r²SCAN and covers these elements. It has no spin–orbit coupling, and no bar covers that. Po is given a mass of 208.98, and the heat and damage of radioactive decay are left out.


DFT did not finish relaxing S8, so its peaks' angles, and their shifts in PET-MAD's cell, are for a cell that isn't at DFT's
  minimum.